# A pull to the peak of the stress for S324: MnV3Pd2F21

Its self-consistent runs, the preliminary ones and those for corrections included. Energies and band edges depend on the cutoff and k-points, and different programs and functionals share no zero
| Program | Functional | Cutoff (eV) | Cell | Å³/atom | k-points | Energy (eV) | Pressure (GPa) | Largest force (eV/Å) |
| --- | --- | --- | --- | --- | --- | --- | --- | --- |
| Our DFT code | r2scan+rvv10 (spin) | 500 | Mn2Pd4V6F42 | 13.878 | 7 | −87252.52439 | −0.019 | 0.0621 |
| Our DFT code | r2scan+rvv10 (spin) | 500 | Mn2Pd4V6F42 | 13.900 | 36 | −87252.52647 | 0.001 | 0.0054 |
| Our DFT code | r2scan+rvv10 (spin) | 500 | Mn2Pd4V6F42 | 13.900 | 76 | −87252.52646 | 0.001 | 0.0054 |
| Our DFT code | r2scan+rvv10 (spin) | 500 | Mn2Pd4V6F42 | 13.961 | 50 | −87252.51993 | 0.031 | 0.0026 |
| Our DFT code | r2scan+rvv10 (spin) | 500 | Mn2Pd4V6F42 | 14.101 | 50 | −87252.51159 | −0.319 | 0.0021 |
| Our DFT code | r2scan+rvv10 (spin) | 500 | Mn2Pd4V6F42 | 14.101 | 50 | −87252.51027 | −0.296 | 0.0016 |
| Our DFT code | r2scan+rvv10 (spin) | 500 | Mn2Pd4V6F42 | 13.960 | 50 | −87252.50876 | 0.026 | 0.0013 |
| Our DFT code | r2scan+rvv10 (spin) | 500 | Mn2Pd4V6F42 | 13.960 | 50 | −87252.51480 | 0.023 | 0.0025 |
| Our DFT code | r2scan+rvv10 (spin) | 500 | Mn2Pd4V6F42 | 13.960 | 50 | −87252.51523 | −0.007 | 0.0011 |
| Our DFT code | r2scan+rvv10 (spin) | 500 | Mn2Pd4V6F42 | 13.999 | 50 | −87252.52136 | −0.068 | 0.0010 |
| Our DFT code | r2scan+rvv10 (spin) | 500 | Mn2Pd4V6F42 | 14.293 | 50 | −87252.46242 | −0.175 | 0.0019 |
| Our DFT code | r2scan+rvv10 (spin) | 500 | Mn2Pd4V6F42 | 14.301 | 50 | −87252.46265 | −0.194 | 0.0013 |
| Our DFT code | r2scan+rvv10 (spin) | 500 | Mn2Pd4V6F42 | 14.694 | 50 | −87252.33352 | −0.258 | 0.0021 |
| Our DFT code | r2scan+rvv10 (spin) | 500 | Mn2Pd4V6F42 | 14.690 | 50 | −87252.33383 | −0.263 | 0.0016 |
| Our DFT code | r2scan+rvv10 (spin) | 500 | Mn2Pd4V6F42 | 14.684 | 50 | −87252.33388 | −0.256 | 0.0023 |
| Our DFT code | r2scan+rvv10 (spin) | 500 | Mn2Pd4V6F42 | 15.054 | 50 | −87252.19041 | −0.309 | 0.0010 |
| Our DFT code | r2scan+rvv10 (spin) | 500 | Mn2Pd4V6F42 | 15.032 | 50 | −87252.19113 | −0.286 | 0.0013 |
| Our DFT code | r2scan+rvv10 (spin) | 500 | Mn2Pd4V6F42 | 15.015 | 50 | −87252.19129 | −0.266 | 0.0020 |
| Our DFT code | r2scan+rvv10 (spin) | 500 | Mn2Pd4V6F42 | 15.331 | 50 | −87252.04968 | −0.288 | 0.0016 |
| Our DFT code | r2scan+rvv10 (spin) | 500 | Mn2Pd4V6F42 | 15.325 | 50 | −87252.05038 | −0.273 | 0.0017 |
| Our DFT code | r2scan+rvv10 (spin) | 500 | Mn2Pd4V6F42 | 15.314 | 50 | −87252.05049 | −0.261 | 0.0006 |
